# A search for the first reaction for F1-1: Ga2Ir3Pb3O12

Its self-consistent runs, the preliminary ones and those for corrections included. Energies and band edges depend on the cutoff and k-points, and different programs and functionals share no zero
| Program | Functional | Cutoff (eV) | Cell | Å³/atom | k-points | Energy (eV) | Pressure (GPa) | Largest force (eV/Å) |
| --- | --- | --- | --- | --- | --- | --- | --- | --- |
| VASP | r2scan+rvv10 (spin) | 500 | Ga4O6 | 10.505 | 20 | −99.73095 |  | 0.1002 |
| VASP | r2scan+rvv10 | 600 | Ga4O6 | 10.472 | 13 | −99.74657 | 0.013 | 0.0109 |
| VASP | r2scan+rvv10 | 600 | Ga4O6 | 10.472 | 58 | −99.75135 | 0.030 | 0.0109 |
| VASP | r2scan+rvv10 (spin) | 500 | Pb2O2 | 21.230 | 15 | −127.69111 |  | 0.1246 |
| VASP | r2scan+rvv10 | 600 | Pb2O2 | 19.862 | 9 | −127.71699 | 0.053 | 0.0000 |
| VASP | r2scan+rvv10 | 600 | Pb2O2 | 19.862 | 39 | −127.71954 | 0.024 | 0.0107 |
| VASP | r2scan+rvv10 (spin) | 500 | Ir4O13Pb4 | 12.947 | 3 | −532.26070 |  | 0.1254 |
| VASP | r2scan+rvv10 | 600 | Ir4O13Pb4 | 12.829 | 4 | −532.34025 | 0.008 | 0.0114 |
| VASP | r2scan+rvv10 (spin) | 500 | Ir4O13Pb4 | 12.829 | 8 | −532.23381 |  | 0.2208 |
| VASP | r2scan+rvv10 | 500 | Ir4O13Pb4 | 12.829 | 8 | −532.23381 |  | 0.2186 |
| VASP | r2scan+rvv10 (spin) | 500 | Ir4O13Pb4 | 12.829 | 13 | −532.23249 |  | 0.2199 |
| VASP | r2scan+rvv10 | 600 | Ir4O13Pb4 | 12.829 | 16 | −532.28317 | −0.235 | 0.1901 |
| VASP | r2scan+rvv10 | 600 | Ir4O13Pb4 | 12.757 | 16 | −532.30745 | −0.040 | 0.0083 |
| VASP | r2scan+rvv10 (spin) | 500 | Al10O16 | 9.125 | 8 | −240.58110 |  | 0.3450 |
| VASP | r2scan+rvv10 (spin) | 600 | Al10O16 | 9.067 | 8 | −240.60409 | 0.070 | 0.0062 |
| VASP | r2scan+rvv10 | 500 | Al10O16 | 9.067 | 10 | −240.20854 |  | 0.4591 |
| VASP | r2scan+rvv10 (spin) | 500 | Al10O16 | 9.067 | 10 | −240.61187 |  | 0.0062 |
| VASP | r2scan+rvv10 (spin) | 500 | Al10O16 | 9.067 | 10 | −240.59540 |  | 0.0713 |
| VASP | r2scan+rvv10 (spin) | 500 | Al10O16 | 9.067 | 18 | −240.59589 |  | 0.0715 |
| VASP | r2scan+rvv10 (spin) | 600 | Al10O16 | 9.067 | 24 | −240.60616 | 0.078 | 0.0064 |
| VASP | r2scan+rvv10 (spin) | 500 | Al4O6 | 8.514 | 13 | −95.09788 |  | 0.0292 |
| VASP | r2scan+rvv10 | 600 | Al4O6 | 8.441 | 10 | −95.10422 | 0.030 | 0.0027 |
| VASP | r2scan+rvv10 | 600 | Al4O6 | 8.441 | 32 | −95.10554 | 0.064 | 0.0028 |
| VASP | r2scan+rvv10 (spin) | 500 | Al4O6 | 9.364 | 20 | −94.79500 |  | 0.0631 |
| VASP | r2scan+rvv10 | 600 | Al4O6 | 9.300 | 13 | −94.79479 | 0.026 | 0.0050 |
| VASP | r2scan+rvv10 | 600 | Al4O6 | 9.300 | 69 | −94.79680 | 0.010 | 0.0049 |
| VASP | r2scan+rvv10 (spin) | 500 | Al16O24 | 8.998 | 8 | −379.15759 |  | 0.0680 |
| VASP | r2scan+rvv10 | 600 | Al16O24 | 8.921 | 6 | −379.18509 | −0.019 | 0.0153 |
| VASP | r2scan+rvv10 | 600 | Al16O24 | 8.921 | 18 | −379.18873 | 0.033 | 0.0154 |
| VASP | r2scan+rvv10 (spin) | 500 | Al24Pb2O38 | 9.289 | 4 | −697.98575 |  | 0.0882 |
| VASP | r2scan+rvv10 | 600 | Al24Pb2O38 | 9.208 | 3 | −698.00972 | 0.037 | 0.0159 |
| VASP | r2scan+rvv10 | 600 | Al24Pb2O38 | 9.208 | 12 | −698.00540 | 0.038 | 0.0218 |
